# Excerpts of the DFT runs: NaZn2AsSe

Calculated with VASP (r²SCAN+rVV10).

The nominal charges in NaZn2AsSe are Na +1, Zn +2, As -3 and Se -2.

VASP, the last line of OSZICAR for every state that had DFT:
polymorph F1, state S4, 10 atoms: 1 F= -.10429531E+03 E0= -.10429531E+03  d E =-.658124E-24
    E0 / atoms = -104.29531 / 10 = -10.42953 eV
polymorph F1, state S2′, 5 atoms: 1 F= -.52144256E+02 E0= -.52144256E+02  d E =-.141166E-32
    E0 / atoms = -52.14426 / 5 = -10.42885 eV
polymorph F1, state S2, 5 atoms: 1 F= -.52144278E+02 E0= -.52144278E+02  d E =-.135280E-33
    E0 / atoms = -52.14428 / 5 = -10.42886 eV
polymorph F1, state F1-1, 20 atoms: 1 F= -.20856604E+03 E0= -.20856604E+03  d E =-.110044E-13
    E0 / atoms = -208.56604 / 20 = -10.42830 eV
polymorph F3, state F3-1, 60 atoms: 1 F= -.62561814E+03 E0= -.62561814E+03  d E =-.316340E-13
    E0 / atoms = -625.61814 / 60 = -10.42697 eV
polymorph F1, state F1-4, 20 atoms: 1 F= -.20852579E+03 E0= -.20852579E+03  d E =-.363363E-15
    E0 / atoms = -208.52579 / 20 = -10.42629 eV
polymorph F2, state F2-56, 30 atoms: 1 F= -.31277597E+03 E0= -.31277597E+03  d E =-.136119E-08
    E0 / atoms = -312.77597 / 30 = -10.42587 eV
polymorph F1, state S19, 15 atoms: 1 F= -.15638506E+03 E0= -.15638506E+03  d E =-.174363E-17
    E0 / atoms = -156.38506 / 15 = -10.42567 eV
polymorph F3, state F3-9, 60 atoms: 1 F= -.62553289E+03 E0= -.62553289E+03  d E =-.146335E-25
    E0 / atoms = -625.53289 / 60 = -10.42555 eV
polymorph F3-6, state F3-6, 20 atoms: 1 F= -.20850697E+03 E0= -.20850697E+03  d E =-.639796E-29
    E0 / atoms = -208.50697 / 20 = -10.42535 eV
polymorph F1, state F1-18, 40 atoms: 1 F= -.41701301E+03 E0= -.41701301E+03  d E =-.771129E-15
    E0 / atoms = -417.01301 / 40 = -10.42533 eV
polymorph F2, state F2-37, 30 atoms: 1 F= -.31275328E+03 E0= -.31275328E+03  d E =-.744947E-18
    E0 / atoms = -312.75328 / 30 = -10.42511 eV
polymorph F2-1, state F2-1, 30 atoms: 1 F= -.31275247E+03 E0= -.31275247E+03  d E =-.396809E-32
    E0 / atoms = -312.75247 / 30 = -10.42508 eV
polymorph F2-2, state F2-2, 30 atoms: 1 F= -.31274842E+03 E0= -.31274842E+03  d E =-.340430E-13
    E0 / atoms = -312.74842 / 30 = -10.42495 eV
polymorph F2, state F2-32, 30 atoms: 1 F= -.31274834E+03 E0= -.31274834E+03  d E =-.795781E-26
    E0 / atoms = -312.74834 / 30 = -10.42494 eV
polymorph F2, state F2-17, 30 atoms: 1 F= -.31274740E+03 E0= -.31274740E+03  d E =-.302280E-34
    E0 / atoms = -312.74740 / 30 = -10.42491 eV
polymorph F3, state F3-43, 60 atoms: 1 F= -.62549265E+03 E0= -.62549265E+03  d E =-.316740E-10
    E0 / atoms = -625.49265 / 60 = -10.42488 eV
polymorph S233, state S233, 10 atoms: 1 F= -.10424741E+03 E0= -.10424741E+03  d E =-.443324E-27
    E0 / atoms = -104.24741 / 10 = -10.42474 eV
polymorph F1, state F1-61, 40 atoms: 1 F= -.41696439E+03 E0= -.41696439E+03  d E =-.210392E-11
    E0 / atoms = -416.96439 / 40 = -10.42411 eV
polymorph F3, state F3-48, 60 atoms: 1 F= -.62541473E+03 E0= -.62541473E+03  d E =-.251173E-12
    E0 / atoms = -625.41473 / 60 = -10.42358 eV
polymorph F1, state F1-142, 40 atoms: 1 F= -.41688296E+03 E0= -.41688296E+03  d E =-.320629E-19
    E0 / atoms = -416.88296 / 40 = -10.42207 eV
polymorph F1, state F1-144, 40 atoms: 1 F= -.41687084E+03 E0= -.41687084E+03  d E =-.728695E-35
    E0 / atoms = -416.87084 / 40 = -10.42177 eV
polymorph S306, state S306, 15 atoms: 1 F= -.15630799E+03 E0= -.15630799E+03  d E =-.603144E-14
    E0 / atoms = -156.30799 / 15 = -10.42053 eV
polymorph F1, state F1-358, 40 atoms: 1 F= -.41677551E+03 E0= -.41677551E+03  d E =-.238509E-25
    E0 / atoms = -416.77551 / 40 = -10.41939 eV
polymorph S325, state S325, 15 atoms: 1 F= -.15625978E+03 E0= -.15625978E+03  d E =-.114903E-14
    E0 / atoms = -156.25978 / 15 = -10.41732 eV
polymorph F1, state F1-SQS, 40 atoms: 1 F= -.41649721E+03 E0= -.41649721E+03  d E =-.258989E-24
    E0 / atoms = -416.49721 / 40 = -10.41243 eV
polymorph S416, state S416, 10 atoms: 1 F= -.10406439E+03 E0= -.10406439E+03  d E =-.550018E-31
    E0 / atoms = -104.06439 / 10 = -10.40644 eV
polymorph S430, state S430, 60 atoms: 1 F= -.62438553E+03 E0= -.62438553E+03  d E =-.173003E-24
    E0 / atoms = -624.38553 / 60 = -10.40643 eV
polymorph S579, state S579, 10 atoms: 1 F= -.10404711E+03 E0= -.10404711E+03  d E =-.105018E-13
    E0 / atoms = -104.04711 / 10 = -10.40471 eV
polymorph S605, state S605, 5 atoms: 1 F= -.52006909E+02 E0= -.52006909E+02  d E =-.749965E-30
    E0 / atoms = -52.00691 / 5 = -10.40138 eV
polymorph S416, state S492, 20 atoms: 1 F= -.20802590E+03 E0= -.20802590E+03  d E =-.143588E-15
    E0 / atoms = -208.02590 / 20 = -10.40130 eV
polymorph S578, state S578, 20 atoms: 1 F= -.20802359E+03 E0= -.20802359E+03  d E =-.101404E-34
    E0 / atoms = -208.02359 / 20 = -10.40118 eV
The same for the competing phases that are in no reaction up to 1200 K:
Zn (a lone atom), 1 atom: 1 F= -.68214207E+01 E0= -.68214207E+01  d E =-.700924E-14
    E0 / atoms = -6.82142 / 1 = -6.82142 eV
As2 (a lone molecule), 2 atoms: 1 F= -.26356302E+02 E0= -.26356302E+02  d E =-.197626E-32
    E0 / atoms = -26.35630 / 2 = -13.17815 eV

VASP's OSZICAR for state S4:
       N       E                     dE             d eps       ncg     rms          rms(c)
DAV:   1    -0.104397194182E+03   -0.10440E+03   -0.29308E+00  3800   0.178E+01    0.199E+00
DAV:   2    -0.104291742358E+03    0.10545E+00   -0.61373E-01  3824   0.176E+01    0.602E-01
DAV:   3    -0.104296646491E+03   -0.49041E-02   -0.96283E-02  4032   0.809E+00    0.316E-01
DAV:   4    -0.104295636457E+03    0.10100E-02   -0.14646E-02  4200   0.444E+00    0.134E-01
DAV:   5    -0.104295799512E+03   -0.16305E-03   -0.38019E-03  4232   0.725E-01    0.765E-02
DAV:   6    -0.104295399562E+03    0.39995E-03   -0.36869E-04  4568   0.751E-01    0.167E-02
DAV:   7    -0.104295359039E+03    0.40523E-04   -0.19348E-04  3744   0.251E-01    0.957E-03
DAV:   8    -0.104295329175E+03    0.29864E-04   -0.34041E-06  2424   0.117E-01    0.252E-03
DAV:   9    -0.104295316675E+03    0.12500E-04   -0.20404E-05  2696   0.477E-02    0.132E-03
DAV:  10    -0.104295314299E+03    0.23760E-05   -0.52704E-07  1664   0.997E-03 
   1 F= -.10429531E+03 E0= -.10429531E+03  d E =-.119254E-22

VASP's OUTCAR for state S4, positions and forces, with the atoms in the order Na Na Zn Zn Zn Zn As As Se Se:
 POSITION                                       TOTAL-FORCE (eV/Angst)
 -----------------------------------------------------------------------------------
      0.00000      0.00000      0.00000         0.000000      0.000000      0.000000
      0.00000      0.00000      7.23053         0.000000      0.000000      0.000000
      2.05040      1.18380     10.06900         0.000000      0.000000     -0.029751
      0.00000      2.36759     12.16420        -0.000000      0.000000     -0.004605
      2.05040      1.18380      2.29685         0.000000     -0.000000      0.004605
      0.00000      2.36759      4.39205        -0.000000     -0.000000      0.029751
      2.05040      1.18380     12.52517        -0.000000     -0.000000      0.023457
      0.00000      2.36759      1.93589        -0.000000     -0.000000     -0.023457
      0.00000      2.36759      9.09498         0.000000      0.000000      0.008447
      2.05040      1.18380      5.36608        -0.000000      0.000000     -0.008447
 -----------------------------------------------------------------------------------
    total drift:                               -0.000000      0.000000     -0.000000
